# Local structure and the atoms' vibrations: In4TeCl16, polymorph S4

The nominal charges in In4TeCl16 are In +3, Te +4 and Cl -1.

Local structure and the atoms' vibrations of polymorph S4: near contacts, from the learned potential's harmonic phonons
| Pair | Contacts in the primitive cell | Mean length (Å) | Static variance (Å²) | Thermal σ² at 20 K (Å²) | At 300 K | Range of lengths (Å) | Range of σ² at 300 K |
| --- | --- | --- | --- | --- | --- | --- | --- |
| In–Cl | 48 | 2.510 | 0.0000 | 0.0026 | 0.0057 | 2.500 to 2.519 | 0.0054 to 0.0060 |
| Te–Cl from 2.30 Å | 8 | 2.408 | 0.0105 | 0.0023 | 0.0057 | 2.300 to 2.530 | 0.0025 to 0.0093 |
| Te–Cl from 2.96 Å | 4 | 3.012 | 0.0027 | 0.0062 | 0.0379 | 2.960 to 3.071 | 0.0307 to 0.0450 |

The atoms' vibrations in S4, where β is the reduced partition function ratio for a nominal isotope one unit heavier than the element's mean mass
| Element | Kinetic energy at 300 K (meV) | Mean force constant (N/m) | 1000 ln β per mass unit at 300 K | At 600 K |
| --- | --- | --- | --- | --- |
| Cl | 41.69 | 84 | 3.09 | 0.79 |
| In | 40.67 | 176 | 0.63 | 0.16 |
| Te | 41.19 | 253 | 0.72 | 0.19 |

Limits and warnings
The motion is harmonic, so the peaks are symmetric. These values have no error bar of their own.
With the force constants interpolated between the supercell's own wave vectors, S4 has imaginary modes down to 0.14i THz, which are left out of any sum that meets them. At q = (0, 0, −1/2) in the conventional cell's reciprocal axes, interpolation gives 0.14i THz, and a supercell that holds that wave vector gives 0.23 THz. So that mode is an artefact of the interpolation.
In S4 41% of the rms force at 300 K isn't harmonic, so its values at that temperature and above are rough.
No separate long-range electric term is added to the phonons, so the splitting of longitudinal from transverse optical modes is missing at Γ and rough near it.
Neutrons are strongly absorbed by natural In, and that absorption is left out.

Wall time and hardware
The phonons, the pair distributions and the neutron spectra together, in the learned potential, for S4 (42 atoms in the cell): 32 s on one H100 and 20 CPU cores, both shared with up to five other calculations.
